# Phonons of Cs2NaPO4 in DFT: Cs15Na3Nb2V2AsPO24

Calculated with VASP (r²SCAN+rVV10) and phonopy.

## The displacements

| Run | Atom | Displacement (Å) | Energy above the undisplaced cell (meV) | Restoring force over displacement (eV/Å²) | Electronic steps |
| --- | --- | --- | --- | --- | --- |
| 1 | O 1 | −0.0097 −0.0104 −0.0141 | 7.26 | 35.321 | 13 |
| 2 | O 1 | 0.0097 −0.0104 0.0141 | 1.53 | 7.439 | 13 |
| 3 | O 1 | −0.0200 0.0000 −0.0000 | 2.98 | 14.064 | 13 |
| 4 | O 17 | −0.0097 −0.0104 −0.0141 | 1.95 | 8.546 | 13 |
| 5 | O 17 | −0.0200 0.0000 −0.0000 | 7.18 | 35.153 | 13 |
| 6 | O 21 | −0.0097 −0.0104 −0.0141 | 4.95 | 23.330 | 13 |
| 7 | O 21 | −0.0200 0.0000 −0.0000 | 1.50 | 7.701 | 13 |
| 8 | Na 33 | −0.0097 −0.0104 −0.0141 | 0.87 | 4.105 | 13 |
| 9 | Na 33 | −0.0200 0.0000 −0.0000 | 0.78 | 4.067 | 13 |
| 10 | P 41 | −0.0097 −0.0104 −0.0141 | 12.44 | 62.375 | 13 |
| 11 | P 41 | −0.0200 0.0000 −0.0000 | 11.87 | 59.023 | 13 |
| 12 | Cs 49 | −0.0097 −0.0104 −0.0141 | 0.59 | 2.857 | 13 |
| 13 | Cs 49 | −0.0200 0.0000 −0.0000 | 0.31 | 2.196 | 13 |
| 14 | Cs 57 | −0.0097 −0.0104 −0.0141 | 0.99 | 3.273 | 13 |
| 15 | Cs 57 | −0.0200 0.0000 −0.0000 | 0.85 | 4.192 | 13 |
| 16 | O 1 | 0.0097 0.0104 0.0141 | 6.54 | 32.255 | 13 |
| 17 | O 1 | −0.0097 0.0104 −0.0141 | 1.69 | 7.265 | 13 |
| 18 | O 1 | 0.0200 0.0000 0.0000 | 2.90 | 13.826 | 13 |
| 19 | O 17 | 0.0097 0.0104 0.0141 | 1.73 | 8.438 | 13 |
| 20 | O 17 | 0.0200 0.0000 0.0000 | 7.62 | 38.920 | 13 |
| 21 | O 21 | 0.0097 0.0104 0.0141 | 4.97 | 24.809 | 13 |
| 22 | O 21 | 0.0200 0.0000 0.0000 | 1.56 | 7.613 | 13 |
| 23 | Na 33 | 0.0097 0.0104 0.0141 | 0.91 | 3.668 | 13 |
| 24 | Na 33 | 0.0200 0.0000 0.0000 | 0.93 | 4.558 | 13 |
| 25 | P 41 | 0.0097 0.0104 0.0141 | 12.42 | 60.535 | 13 |
| 26 | P 41 | 0.0200 0.0000 0.0000 | 12.42 | 62.457 | 13 |
| 27 | Cs 49 | 0.0097 0.0104 0.0141 | 0.85 | 2.894 | 13 |
| 28 | Cs 49 | 0.0200 0.0000 0.0000 | 0.57 | 2.201 | 13 |
| 29 | Cs 57 | 0.0097 0.0104 0.0141 | 0.60 | 3.253 | 13 |
| 30 | Cs 57 | 0.0200 0.0000 0.0000 | 0.82 | 4.186 | 13 |

## The run that the report quotes

```
DAV:   7    -0.858177907531E+03   -0.63389E-04   -0.14198E-03   736   0.117E-01    0.613E-02
DAV:   8    -0.858177862007E+03    0.45524E-04   -0.10532E-04   856   0.356E-02    0.327E-02
DAV:   9    -0.858177830147E+03    0.31860E-04   -0.68170E-05   792   0.273E-02    0.129E-02
DAV:  10    -0.858177818899E+03    0.11248E-04   -0.39359E-06   408   0.992E-03    0.911E-03
DAV:  11    -0.858177809784E+03    0.91144E-05   -0.12371E-06   360   0.506E-03    0.303E-03
DAV:  12    -0.858177806272E+03    0.35119E-05   -0.71119E-07   344   0.317E-03    0.196E-03
DAV:  13    -0.858177805517E+03    0.75579E-06   -0.72533E-07   336   0.622E-03
   1 F= -.85817781E+03 E0= -.85817781E+03  d E =-.545045E-15
```

```
  FREE ENERGIE OF THE ION-ELECTRON SYSTEM (eV)
  ---------------------------------------------------
  free  energy   TOTEN  =      -858.17780552 eV

  energy  without entropy=     -858.17780552  energy(sigma->0) =     -858.17780552
 POSITION                                       TOTAL-FORCE (eV/Angst)
 -----------------------------------------------------------------------------------
     -6.87792     -6.19855      2.65691        -0.002194     -0.002726      0.007067
     -1.01553     -6.19855      2.66949        -0.002058      0.004389     -0.000237
    -12.44153     -6.19855     -5.41167        -0.003185      0.006430      0.011374
     -6.57914     -6.19855     -5.39908        -0.006059     -0.005026     -0.004210
     -4.84686     -3.21715     -2.68208         0.241828     -0.169801      0.069793
    -10.70925     -3.21715     -2.69467        -0.008305      0.001032     -0.004605
     -4.84686     -9.17995     -2.68208         0.005712     -0.004324     -0.003176
    -10.70925     -9.17995     -2.69467        -0.000768      0.000849     -0.003619
     -4.84686     -5.72706     -2.68208         0.241828      0.169801      0.069793
    -10.70925     -5.72706     -2.69467        -0.008305     -0.001032     -0.004605
      0.71675     -5.72706      5.38649         0.005712      0.004324     -0.003176
     -5.14564     -5.72706      5.37391        -0.000768     -0.000849     -0.003619
     -6.87792     -8.70846      2.65691        -0.003185     -0.006430      0.011374
     -1.01553     -8.70846      2.66949        -0.006059      0.005026     -0.004210
     -6.87792     -2.74566      2.65691        -0.002194      0.002726      0.007067
     -1.01553     -2.74566      2.66949        -0.002058     -0.004389     -0.000237
     -9.08453     -7.45350      2.66321         0.008779     -0.001909      0.006273
     -3.22214     -7.45350      2.67579         0.005712      0.001258      0.003692
    -14.64813     -7.45350     -5.40537         0.008779      0.001909      0.006273
     -8.78575     -7.45350     -5.39278         0.005712     -0.001258      0.003692
     -7.64383     -7.45350      0.58650        -0.002605     -0.002412      0.012571
     -1.78145     -7.45350      0.59909        -0.000853      0.003657      0.000660
     -7.64383     -1.49070      0.58650        -0.002605      0.002412      0.012571
     -1.78145     -1.49070      0.59909        -0.000853     -0.003657      0.000660
     -2.64025     -4.47210     -2.68838         0.585447      0.000000     -0.175579
     -8.50264     -4.47210     -2.70097        -0.020869      0.000000     -0.002344
      2.92336     -4.47210      5.38019         0.002248      0.000000     -0.005551
     -2.93903     -4.47210      5.36761        -0.009176      0.000000     -0.003758
     -4.08094     -4.47210     -0.61168         0.135258      0.000000     -0.004028
     -9.94333     -4.47210     -0.62427        -0.004195      0.000000     -0.007602
     -4.08094    -10.43490     -0.61168         0.004202      0.000000     -0.007105
     -9.94333    -10.43490     -0.62427         0.000741      0.000000     -0.005881
      0.68020     -7.45350      3.85396        -0.001652     -0.006270      0.003134
     -5.18219     -7.45350      3.84137         0.002996      0.001021     -0.004274
     -4.88340     -7.45350     -4.21462        -0.001652      0.006270      0.003134
    -10.74579     -7.45350     -4.22721         0.002996     -0.001021     -0.004274
    -12.40498     -4.47210     -3.87913         0.018813      0.000000     -0.008171
     -6.54259     -4.47210     -3.86654         0.024370     -0.000000      0.025486
     -6.84137     -4.47210      4.18944         0.000190      0.000000      0.002063
     -0.97898     -4.47210      4.20203        -0.000052      0.000000      0.004401
     -4.07576     -4.47210     -2.15497        -1.252241      0.000000      0.009962
     -9.95815     -4.47210     -2.16760         0.015764      0.000000     -0.005017
      1.46785     -4.47210      5.91357        -0.015635      0.000000     -0.005522
     -4.39454     -4.47210      5.90098         0.001131      0.000000     -0.006096
     -7.62902     -7.45350      2.12983         0.000616      0.007506     -0.003042
     -1.76663     -7.45350      2.14242         0.005017     -0.007573      0.012542
    -13.19263     -7.45350     -5.93874         0.000616     -0.007506     -0.003042
     -7.33024     -7.45350     -5.92616         0.005017      0.007573      0.012542
    -15.39315     -4.47210     -5.60682        -0.017476      0.000000     -0.013186
     -9.53077     -4.47210     -5.59423        -0.003263      0.000000     -0.005892
     -9.82955     -4.47210      2.46175        -0.005566      0.000000     -0.004713
     -3.96716     -4.47210      2.47434        -0.006259      0.000000     -0.005167
      3.66838     -7.45350      5.58165         0.005265      0.018729      0.004613
     -2.19401     -7.45350      5.56906         0.012195     -0.004548      0.005494
     -1.89523     -7.45350     -2.48693         0.005265     -0.018729      0.004613
     -7.75762     -7.45350     -2.49952         0.012195      0.004548      0.005494
     -7.04022    -10.43490      0.01120         0.001351      0.000000      0.010990
     -1.17783    -10.43490      0.02379        -0.000413      0.000000      0.015163
     -7.04022     -4.47210      0.01120         0.015656      0.000000     -0.002690
     -1.17783     -4.47210      0.02379         0.015390      0.000000      0.035275
     -4.68456     -1.49070     -0.03638        -0.004689     -0.003699     -0.019333
    -10.54695     -1.49070     -0.04897         0.001541      0.000723     -0.012237
     -4.68456     -7.45350     -0.03638        -0.004689      0.003699     -0.019333
    -10.54695     -7.45350     -0.04897         0.001541     -0.000723     -0.012237
 -----------------------------------------------------------------------------------
    total drift:                                0.000100      0.000000     -0.000134
```

## Frequencies at the wave vectors that the supercell holds, in THz

(0.500, 0.000, 0.500): 1.31 1.40 1.44 1.56 1.70 1.87 1.92 1.93 2.15 2.53 2.97 3.00 3.27 3.52 3.87 3.89 3.92 4.05 4.33 4.59 4.97 5.28 5.56 6.17 6.28 6.58 6.88 6.90 7.03 7.21 11.65 11.75 12.55 12.90 16.36 16.40 16.44 16.50 17.14 17.21 27.48 27.49 29.31 29.89 30.21 30.42 31.22 31.60

(0.500, 0.500, 0.000): 1.43 1.43 1.98 1.98 2.00 2.00 2.18 2.18 2.42 2.42 2.81 2.81 3.52 3.52 3.92 3.92 4.25 4.25 4.63 4.63 4.98 4.98 5.78 5.78 6.29 6.29 6.78 6.78 7.24 7.24 11.98 11.98 12.65 12.65 16.39 16.39 16.72 16.72 17.09 17.09 27.44 27.44 29.77 29.77 30.30 30.30 30.91 30.91

(0.000, 0.500, 0.500): 1.45 1.45 1.77 1.77 1.85 1.85 2.11 2.11 2.29 2.29 2.73 2.73 3.23 3.23 3.70 3.70 4.27 4.27 4.94 4.94 5.36 5.36 5.55 5.55 6.48 6.48 6.80 6.80 7.23 7.23 11.96 11.96 12.49 12.49 16.34 16.34 16.77 16.77 16.97 16.97 27.45 27.45 29.92 29.92 30.09 30.09 31.36 31.36
